# Excerpts of the DFT runs: NaZn6Cu6Ag5I24

Calculated with VASP (r²SCAN+rVV10).

The nominal charges in NaZn6Cu6Ag5I24 are Na +1, Zn +2, Cu +1, Ag +1 and I -1.

VASP, the last line of OSZICAR for every state that had DFT:
polymorph F1, state F1-1, 42 atoms: 1 F= -.81484891E+03 E0= -.81484891E+03  d E =-.145969E-73
    E0 / atoms = -814.84891 / 42 = -19.40116 eV
polymorph F2, state F2-1, 42 atoms: 1 F= -.81484758E+03 E0= -.81484758E+03  d E =-.153724E-66
    E0 / atoms = -814.84758 / 42 = -19.40113 eV
polymorph F3, state F3-1, 42 atoms: 1 F= -.81482676E+03 E0= -.81482676E+03  d E =-.297994E-50
    E0 / atoms = -814.82676 / 42 = -19.40064 eV
polymorph F2, state F2-51, 42 atoms: 1 F= -.81479908E+03 E0= -.81479908E+03  d E =-.383193E-45
    E0 / atoms = -814.79908 / 42 = -19.39998 eV
polymorph S764, state S764, 42 atoms: 1 F= -.81478308E+03 E0= -.81478308E+03  d E =-.715214E-74
    E0 / atoms = -814.78308 / 42 = -19.39960 eV
polymorph F1, state F1-45, 42 atoms: 1 F= -.81477863E+03 E0= -.81477863E+03  d E =-.915512E-78
    E0 / atoms = -814.77863 / 42 = -19.39949 eV
polymorph F2, state F2-199, 42 atoms: 1 F= -.81475873E+03 E0= -.81475873E+03  d E =-.180631E-50
    E0 / atoms = -814.75873 / 42 = -19.39902 eV
polymorph S875, state S875, 42 atoms: 1 F= -.81475752E+03 E0= -.81475752E+03  d E =-.312229E-67
    E0 / atoms = -814.75752 / 42 = -19.39899 eV
polymorph S894, state S894, 42 atoms: 1 F= -.81475030E+03 E0= -.81475030E+03  d E =-.241272E-48
    E0 / atoms = -814.75030 / 42 = -19.39882 eV
polymorph S892, state S892, 42 atoms: 1 F= -.81474212E+03 E0= -.81474212E+03  d E =-.338000E-20
    E0 / atoms = -814.74212 / 42 = -19.39862 eV
polymorph S908, state S908, 42 atoms: 1 F= -.81474081E+03 E0= -.81474081E+03  d E =-.157019E-51
    E0 / atoms = -814.74081 / 42 = -19.39859 eV
polymorph F1, state F1-218, 42 atoms: 1 F= -.81473997E+03 E0= -.81473997E+03  d E =-.100203E-11
    E0 / atoms = -814.73997 / 42 = -19.39857 eV
polymorph F3, state F3-150, 42 atoms: 1 F= -.81472816E+03 E0= -.81472816E+03  d E =-.676143E-63
    E0 / atoms = -814.72816 / 42 = -19.39829 eV
polymorph S980, state S980, 42 atoms: 1 F= -.81471492E+03 E0= -.81471492E+03  d E =-.420911E-35
    E0 / atoms = -814.71492 / 42 = -19.39797 eV
polymorph F2, state F2-410, 42 atoms: 1 F= -.81470809E+03 E0= -.81470809E+03  d E =-.274237E-50
    E0 / atoms = -814.70809 / 42 = -19.39781 eV
polymorph F1, state F1-615, 42 atoms: 1 F= -.81470222E+03 E0= -.81470222E+03  d E =-.815045E-57
    E0 / atoms = -814.70222 / 42 = -19.39767 eV
polymorph F1, state F1-1151, 42 atoms: 1 F= -.81468895E+03 E0= -.81468895E+03  d E =-.499184E-55
    E0 / atoms = -814.68895 / 42 = -19.39736 eV
polymorph F2, state F2-495, 42 atoms: 1 F= -.81467710E+03 E0= -.81467710E+03  d E =-.393640E-33
    E0 / atoms = -814.67710 / 42 = -19.39707 eV
polymorph F1, state F1-1312, 42 atoms: 1 F= -.81466415E+03 E0= -.81466415E+03  d E =-.664175E-66
    E0 / atoms = -814.66415 / 42 = -19.39677 eV
polymorph F3, state F3-516, 42 atoms: 1 F= -.81464924E+03 E0= -.81464924E+03  d E =-.120922E-38
    E0 / atoms = -814.64924 / 42 = -19.39641 eV
polymorph S1238, state S1238, 42 atoms: 1 F= -.81447748E+03 E0= -.81447748E+03  d E =-.104394E-79
    E0 / atoms = -814.47748 / 42 = -19.39232 eV
polymorph S1239, state S1239, 42 atoms: 1 F= -.81441967E+03 E0= -.81441967E+03  d E =-.182134E-53
    E0 / atoms = -814.41967 / 42 = -19.39094 eV
polymorph F2, state F2-608, 42 atoms: 1 F= -.81436170E+03 E0= -.81436170E+03  d E =-.147225E-24
    E0 / atoms = -814.36170 / 42 = -19.38956 eV
polymorph S1262, state S1262, 42 atoms: 1 F= -.81428760E+03 E0= -.81428760E+03  d E =-.109596E-40
    E0 / atoms = -814.28760 / 42 = -19.38780 eV
polymorph F3, state F3-865, 42 atoms: 1 F= -.81423546E+03 E0= -.81423546E+03  d E =-.204141E-16
    E0 / atoms = -814.23546 / 42 = -19.38656 eV
polymorph F1, state F1-SQS, 42 atoms: 1 F= -.81340970E+03 E0= -.81340970E+03  d E =-.322670E-15
    E0 / atoms = -813.40970 / 42 = -19.36690 eV
The same for the competing phases that are in no reaction up to 1200 K:
AgI (a lone molecule), 2 atoms: 1 F= -.41273387E+02 E0= -.41273387E+02  d E =-.365578E-15
    E0 / atoms = -41.27339 / 2 = -20.63669 eV
INa (a lone molecule), 2 atoms: 1 F= -.28427738E+02 E0= -.28427738E+02  d E =-.106823E-14
    E0 / atoms = -28.42774 / 2 = -14.21387 eV
CuI (a lone molecule), 2 atoms: 1 F= -.32544337E+02 E0= -.32544337E+02  d E =-.354473E-15
    E0 / atoms = -32.54434 / 2 = -16.27217 eV

VASP's OSZICAR for state F2-51:
       N       E                     dE             d eps       ncg     rms          rms(c)
DAV:   1    -0.815003905663E+03   -0.81500E+03   -0.11134E+01  8824   0.258E+01    0.693E+00
DAV:   2    -0.814810717059E+03    0.19319E+00   -0.25529E+00  8744   0.198E+01    0.406E+00
DAV:   3    -0.814796633811E+03    0.14083E-01   -0.41720E-01  8592   0.577E+00    0.175E+00
DAV:   4    -0.814802346369E+03   -0.57126E-02   -0.15922E-01  9144   0.246E+00    0.117E+00
DAV:   5    -0.814798807411E+03    0.35390E-02   -0.23724E-02  7784   0.166E+00    0.527E-01
DAV:   6    -0.814799088328E+03   -0.28092E-03   -0.12525E-02  8896   0.669E-01    0.235E-01
DAV:   7    -0.814799147071E+03   -0.58743E-04   -0.18620E-03  7248   0.412E-01    0.163E-01
DAV:   8    -0.814799174082E+03   -0.27011E-04   -0.80518E-04  8600   0.172E-01    0.992E-02
DAV:   9    -0.814799086826E+03    0.87257E-04   -0.32317E-04  8608   0.153E-01    0.494E-02
DAV:  10    -0.814799075055E+03    0.11771E-04   -0.73106E-05  5832   0.722E-02
   1 F= -.81479908E+03 E0= -.81479908E+03  d E =-.383193E-45

VASP's OUTCAR for state F2-51, positions and forces, with the atoms in the order Na Cu Cu Cu Cu Cu Cu Zn Zn Zn Zn Zn Zn Ag Ag Ag Ag Ag I I I I I I I I I I I I I I I I I I I I I I I I:
 POSITION                                       TOTAL-FORCE (eV/Angst)
 -----------------------------------------------------------------------------------
      1.55332      7.27320      0.00819         0.004552      0.000949      0.006007
      4.12608      5.44575      6.80378        -0.003581     -0.000242     -0.000610
      2.42255     -1.81024      6.81809        -0.000234     -0.003127     -0.002676
     -4.91650      8.72397      5.54546        -0.004151     -0.000202      0.004022
      0.04728      5.13152      5.46051        -0.003587      0.000791     -0.001444
      4.90219      1.42053      5.50944        -0.002870      0.000900     -0.000347
     -0.87914      3.95129      1.48355        -0.000450      0.002863     -0.003136
      1.72916      2.20373      8.05877        -0.015352     -0.009557      0.003187
     -1.74001      7.91996      2.90565         0.001753      0.002989      0.003878
      3.20014      4.32348      2.88330         0.004641      0.007465      0.001235
      8.15289      0.67280      2.75031         0.000161      0.003501      0.006516
     -3.25940      5.93968      8.08859         0.000139      0.000476     -0.001180
      6.51190     -1.45814      8.23341         0.004715     -0.000873      0.000460
     -2.45354      1.78750      6.78039        -0.001004      0.007164     -0.001474
      4.85395      6.55459     10.90292         0.000490      0.001589      0.000021
      3.27014     -0.72820     10.97697        -0.004209     -0.001934      0.005371
      5.67610      7.62161      1.35607        -0.003633     -0.001065     -0.000804
      4.11189      0.32829      1.39347        -0.002653      0.000204      0.006509
      1.68779      4.76820      7.46360         0.002375      0.000455     -0.002897
      3.38724      1.95883     10.07179         0.005827      0.001647      0.008439
      5.81880      5.00913      8.74700        -0.001686     -0.004256     -0.002343
     -2.41502      4.50187      6.06221        -0.002546      0.016892     -0.009069
      6.41106      1.09137      7.60725         0.001476     -0.005991     -0.002763
     -3.29355     -1.63091     10.33082         0.000606     -0.001469     -0.001225
     -0.58186      1.26295      8.81513         0.030340     -0.000706     -0.021058
      2.46530      0.68122      6.04388        -0.003683      0.001364     -0.002063
     -0.00059     -2.44429      7.56233         0.002055     -0.000204     -0.004295
     -1.53449      5.67375     10.03008         0.007866      0.003257     -0.010918
      4.08943     -2.30302      8.77063         0.002083     -0.002880      0.002858
      4.12461      8.00208      6.23314         0.002038      0.000954      0.000590
      3.18798      6.90179      2.47080         0.001300     -0.014189      0.007452
      4.93349      3.93592      4.82529        -0.004041      0.001707      0.000578
      7.31060      7.15738      3.60962         0.006234     -0.012219     -0.001471
     -1.18611      6.45655      0.81070        -0.015506     -0.011390     -0.004768
      8.17847      3.24650      2.24595         0.004197      0.004154     -0.002237
     -1.51600      0.21233      4.65379        -0.002386      0.000614      0.009022
      0.74540      3.56189      3.48797         0.005008     -0.000048      0.001501
      3.87484      3.05805      0.69634        -0.010494     -0.001495      0.006716
      1.54394     -0.49191      2.22978         0.003465      0.009595      0.002298
      0.02560      7.66680      4.83252        -0.001759     -0.000157      0.007070
      5.79707     -0.11485      3.59858         0.004952      0.001444      0.009069
      5.44810     10.32389      0.54712        -0.012448      0.001028     -0.016022
 -----------------------------------------------------------------------------------
    total drift:                                0.002864      0.002194     -0.004878
